# Phonons of Al2O3 in DFT: AlCrGaAgBr8O

Calculated with VASP (r²SCAN+rVV10) and phonopy.

## The displacements

| Run | Atom | Displacement (Å) | Energy above the undisplaced cell (meV) | Restoring force over displacement (eV/Å²) | Electronic steps |
| --- | --- | --- | --- | --- | --- |
| 1 | O 1 | −0.0100 0.0173 0.0000 | 4.04 | 20.618 | 11 |
| 2 | O 1 | −0.0093 −0.0054 −0.0169 | 3.02 | 15.235 | 11 |
| 3 | Al 49 | −0.0093 −0.0054 −0.0169 | 4.14 | 20.800 | 11 |
| 4 | O 1 | 0.0100 −0.0173 0.0000 | 4.47 | 19.907 | 11 |
| 5 | O 1 | 0.0093 0.0054 0.0169 | 3.57 | 15.776 | 11 |
| 6 | Al 49 | 0.0093 0.0054 0.0169 | 4.60 | 20.971 | 11 |

## The run that the report quotes

```
DAV:   5    -0.760441238940E+03   -0.12640E-02   -0.59388E-03   768   0.279E-01    0.112E-01
DAV:   6    -0.760441275885E+03   -0.36945E-04   -0.38315E-04   832   0.695E-02    0.132E-01
DAV:   7    -0.760441577290E+03   -0.30140E-03   -0.18813E-05   704   0.179E-02    0.258E-02
DAV:   8    -0.760441563121E+03    0.14169E-04   -0.21205E-05   776   0.209E-02    0.196E-02
DAV:   9    -0.760441576670E+03   -0.13549E-04   -0.13648E-06   408   0.101E-02    0.615E-03
DAV:  10    -0.760441583663E+03   -0.69925E-05   -0.12725E-06   408   0.706E-03    0.195E-03
DAV:  11    -0.760441583495E+03    0.16821E-06   -0.41238E-07   408   0.295E-03
   1 F= -.76044158E+03 E0= -.76044158E+03  d E =-.709608E-14
```

```
  FREE ENERGIE OF THE ION-ELECTRON SYSTEM (eV)
  ---------------------------------------------------
  free  energy   TOTEN  =      -760.44158349 eV

  energy  without entropy=     -760.44158349  energy(sigma->0) =     -760.44158349
 POSITION                                       TOTAL-FORCE (eV/Angst)
 -----------------------------------------------------------------------------------
     -1.46502      5.50183     -5.40147         0.176610     -0.358960      0.114764
     -6.20474      5.48451     -5.40147        -0.033815     -0.004378      0.000880
      0.91984      1.37113     -5.40147        -0.032232      0.009295     -0.000605
     -3.82988      1.37113     -5.40147        -0.020425      0.002470     -0.000171
      0.91984      6.85564     -1.08029        -0.025026     -0.003096     -0.000736
     -3.82988      6.85564     -1.08029        -0.028340     -0.001221      0.003943
      3.29470      2.74225     -1.08029        -0.027475      0.001650     -0.000444
     -1.45502      2.74225     -1.08029        -0.024627      0.005964     -0.008893
     -3.10237      5.59555     -7.56205        -0.022382     -0.029720     -0.019700
     -7.85209      5.59555     -7.56205        -0.015870     -0.026991      0.003415
     -0.72751      1.48217     -7.56205        -0.014777     -0.017524      0.002605
     -5.47723      1.48217     -7.56205        -0.011142     -0.019321     -0.002490
     -0.72751      6.96668     -3.24088        -0.003915     -0.019145      0.015233
     -5.47723      6.96668     -3.24088        -0.016664     -0.022504      0.003080
      1.64735      2.85330     -3.24088        -0.016836     -0.018690     -0.002939
     -3.10237      2.85330     -3.24088        -0.007268     -0.022015     -0.003295
      3.10237      2.63121     -5.40147         0.007010      0.032750      0.001090
     -1.64735      2.63121     -5.40147         0.021715      0.056065      0.000017
      5.47723     -1.48217     -5.40147         0.022452      0.010317      0.000380
      0.72751     -1.48217     -5.40147        -0.019462      0.033038      0.002371
      5.47723      4.00234     -1.08029         0.012318      0.023417      0.000679
      0.72751      4.00234     -1.08029         0.012306      0.023165     -0.003994
      7.85209     -0.11104     -1.08029         0.014982      0.020400     -0.001956
      3.10237     -0.11104     -1.08029         0.011664      0.022744      0.001822
      0.72751      4.22442     -5.40147        -0.061855      0.009574     -0.003486
     -4.02221      4.22442     -5.40147         0.013157     -0.032737      0.000346
      3.10237      0.11104     -5.40147         0.013052      0.014905      0.000164
     -1.64735      0.11104     -5.40147         0.010542     -0.014223      0.000578
      3.10237      5.59555     -1.08029         0.014296     -0.022513      0.002555
     -1.64735      5.59555     -1.08029         0.013977     -0.025434     -0.000660
      5.47723      1.48217     -1.08029         0.012484     -0.021456     -0.002690
      0.72751      1.48217     -1.08029         0.014304     -0.021712     -0.002301
     -0.72751      4.00234     -7.56205        -0.016308      0.035264      0.029046
     -5.47723      4.00234     -7.56205        -0.015065      0.021624     -0.000196
      1.64735     -0.11104     -7.56205        -0.017232      0.028305     -0.005488
     -3.10237     -0.11104     -7.56205        -0.011770      0.023895      0.000356
      1.64735      5.37347     -3.24088        -0.017227      0.018403     -0.004287
     -3.10237      5.37347     -3.24088        -0.016207      0.013897      0.014655
      4.02221      1.26008     -3.24088        -0.011757      0.026237      0.002381
     -0.72751      1.26008     -3.24088        -0.015087      0.027963     -0.002108
      1.45502      2.74225     -7.56205         0.022621      0.003920      0.002826
     -3.29470      2.74225     -7.56205         0.030218     -0.001339      0.001390
      3.82988     -1.37113     -7.56205         0.039124      0.011427     -0.028852
     -0.91984     -1.37113     -7.56205         0.022012      0.000890     -0.001650
      3.82988      4.11338     -3.24088         0.024068     -0.000249      0.000336
     -0.91984      4.11338     -3.24088         0.023624      0.020406     -0.044234
      6.20474      0.00000     -3.24088         0.028338      0.000620     -0.001078
      1.45502      0.00000     -3.24088         0.023521      0.002484      0.003570
      0.00000      5.48451     -6.72187        -0.024730      0.043772     -0.019789
     -4.74972      5.48451     -6.72187         0.011122      0.007601     -0.011427
      2.37487      1.37113     -6.72187         0.005715     -0.013008     -0.008054
     -2.37486      1.37113     -6.72187        -0.005737     -0.007616     -0.019874
      2.37487      6.85563     -2.40070         0.000773      0.003951     -0.013025
     -2.37486      6.85563     -2.40070         0.001137      0.000682     -0.022671
      4.74973      2.74225     -2.40070        -0.001404     -0.002082     -0.012790
      0.00000      2.74225     -2.40070         0.005258     -0.010618     -0.005515
     -2.37486      4.11338     -8.40224        -0.010873      0.009620      0.011943
     -7.12459      4.11338     -8.40224         0.003673      0.001245      0.011122
     -0.00000      0.00000     -8.40224         0.004437     -0.004472      0.015643
     -4.74972      0.00000     -8.40224        -0.005245     -0.007098      0.019880
     -0.00000      5.48451     -4.08106        -0.014409      0.043998      0.016642
     -4.74972      5.48451     -4.08106         0.008613      0.007513      0.008081
      2.37486      1.37113     -4.08106         0.006333     -0.012159      0.007158
     -2.37486      1.37113     -4.08106        -0.005327     -0.008573      0.019729
      2.37487      4.11338     -4.56128         0.018255      0.000467     -0.005932
     -2.37486      4.11338     -4.56128        -0.010902      0.068255     -0.033948
      4.74973     -0.00000     -4.56128        -0.015656     -0.003556     -0.017627
      0.00000     -0.00000     -4.56128         0.007538     -0.012476     -0.019103
      4.74973      5.48451     -0.24011         0.003596     -0.004924     -0.020547
      0.00000      5.48451     -0.24011        -0.001220      0.001998     -0.012050
      7.12459      1.37113     -0.24011         0.000692     -0.003032     -0.002936
      2.37486      1.37113     -0.24011         0.001308      0.000072     -0.014219
     -0.00000      2.74226     -6.24165         0.006753     -0.021521      0.003609
     -4.74972      2.74226     -6.24165        -0.001864      0.000299      0.013723
      2.37486     -1.37113     -6.24165        -0.064637      0.102308     -0.028011
     -2.37486     -1.37113     -6.24165         0.003294      0.001238      0.012763
      2.37486      4.11338     -1.92048         0.002774     -0.001271      0.015606
     -2.37486      4.11338     -1.92048        -0.010719      0.003785      0.019770
      4.74972      0.00000     -1.92048        -0.001394     -0.001463      0.012590
     -0.00000      0.00000     -1.92048         0.001216     -0.000793      0.013032
 -----------------------------------------------------------------------------------
    total drift:                                0.000182     -0.000025      0.000023
```

## Frequencies at the wave vectors that the supercell holds, in THz

(0.500, 0.000, 0.000): 6.75 7.90 8.57 9.30 10.11 10.61 10.85 11.03 11.18 11.77 11.94 13.20 13.34 13.68 14.49 14.77 15.06 16.53 16.84 17.14 18.64 19.00 19.28 20.15 20.21 21.59 22.89 23.18 23.34 24.67

(0.000, 0.000, 0.500): 6.83 6.83 6.83 6.83 9.92 9.92 12.13 12.13 12.87 12.87 12.87 12.87 15.51 15.51 15.51 15.51 16.34 16.34 16.36 16.36 16.36 16.36 20.32 20.32 21.23 21.23 21.23 21.23 25.39 25.39

(0.000, 0.500, 0.000): 7.07 7.07 7.53 7.53 9.54 9.54 11.39 11.39 12.38 12.38 13.46 13.46 13.95 13.95 15.18 15.18 16.01 16.01 16.56 16.56 17.81 17.81 19.15 19.15 20.13 20.13 22.99 22.99 25.16 25.16
